# A search for the whole electrode reaction for S2: RbXeF3

Its self-consistent runs, the preliminary ones and those for corrections included. Energies and band edges depend on the cutoff and k-points, and different programs and functionals share no zero
| Program | Functional | Cutoff (eV) | Cell | Å³/atom | k-points | Energy (eV) | Pressure (GPa) | Largest force (eV/Å) |
| --- | --- | --- | --- | --- | --- | --- | --- | --- |
| VASP | r2scan+rvv10 (spin) | 500 | Xe4 | 72.610 | 8 | −93.58586 |  | 0.0000 |
| VASP | r2scan+rvv10 | 600 | Xe4 | 57.810 | 4 | −93.69033 | −0.002 | 0.0000 |
| VASP | r2scan+rvv10 | 600 | Xe4 | 57.743 | 8 | −93.69119 | −0.000 | 0.0000 |
| VASP | r2scan+rvv10 | 600 | Xe4 | 57.743 | 16 | −93.69341 | −0.006 | 0.0000 |
| VASP | r2scan+rvv10 (spin) | 500 | Rb1F1 | 22.331 | 10 | −24.49801 |  | 0.0000 |
| VASP | r2scan+rvv10 | 600 | Rb1F1 | 21.888 | 8 | −24.49713 | 0.018 | 0.0000 |
| VASP | r2scan+rvv10 | 600 | Rb1F1 | 21.888 | 22 | −24.49712 | 0.020 | 0.0000 |
| VASP | r2scan+rvv10 (spin) | 500 | Xe1Rb2F8 | 18.051 | 11 | −95.85408 |  | 0.2915 |
| VASP | r2scan+rvv10 | 600 | Xe1Rb2F8 | 15.986 | 6 | −95.96171 | −0.017 | 0.0373 |
| VASP | r2scan+rvv10 | 600 | Xe1Rb2F8 | 15.984 | 6 | −95.96247 | −0.006 | 0.0319 |
| VASP | r2scan+rvv10 | 600 | Xe1Rb2F8 | 15.984 | 26 | −95.96279 | −0.022 | 0.0328 |
| VASP | r2scan+rvv10 (spin) | 500 | Li1F1 | 8.176 | 20 | −13.27824 |  | 0.0000 |
| VASP | r2scan+rvv10 | 600 | Li1F1 | 7.865 | 16 | −13.28396 | 0.098 | 0.0000 |
| VASP | r2scan+rvv10 | 600 | Li1F1 | 7.865 | 56 | −13.28395 | −0.220 | 0.0000 |
| VASP | r2scan+rvv10 (spin) | 500 | Rb1 | 95.681 | 12 | −15.84142 |  | 0.0000 |
| VASP | r2scan+rvv10 | 600 | Rb1 | 92.631 | 27 | −15.85300 | 0.000 | 0.0000 |
| VASP | r2scan+rvv10 | 600 | Rb1 | 92.631 | 126 | −15.86343 | −0.000 | 0.0000 |
